# Adsorption by DFT for S12: Ba4Ti3Si3

Its self-consistent runs, the preliminary ones and those for corrections included. Energies and band edges depend on the cutoff and k-points, and different programs and functionals share no zero. A gap that is reported also takes in k-points off these meshes
| Program | Functional | Cutoff (eV) | Cell | Å³/atom | k-points | Energy (eV) | Band edges on its mesh (eV) | Pressure (GPa) | Largest force (eV/Å) |
| --- | --- | --- | --- | --- | --- | --- | --- | --- | --- |
| Our DFT code | r2scan+rvv10 | 500 | Ba24Ti18Si18 | 32.241 | 4 | −199677.47586 |  | −0.043 | 0.0464 |
| Our DFT code | r2scan+rvv10 | 500 | Ba24Ti18Si18 | 32.209 | 11 | −199677.46894 |  | 0.000 | 0.0024 |
| Our DFT code | r2scan+rvv10 | 500 | Ba24Ti18Si18 | 32.209 | 30 | −199677.46800 |  | −0.000 | 0.0058 |
| Our DFT code | r2scan+rvv10 | 500 | Ba24Si18Ti18 | 53.831 | 8 | −199671.58319 |  | −0.042 | 0.6510 |
| Our DFT code | r2scan+rvv10 | 500 | Ba24Si18Ti18 | 53.831 | 8 | −199671.70120 |  | −0.032 | 0.2800 |
| Our DFT code | r2scan+rvv10 | 500 | Ba24Si18Ti18 | 53.831 | 8 | −199671.59842 |  | −0.010 | 0.6509 |
| Our DFT code | r2scan+rvv10 | 500 | Ba24Si18Ti18H1 | 52.949 | 4 | −199688.31875 |  | −0.077 | 0.2703 |
| Our DFT code | r2scan+rvv10 | 500 | Ba24Si18Ti18 | 53.831 | 4 | −199671.71855 |  | −0.034 | 0.2702 |
| Our DFT code | r2scan+rvv10 | 500 | Ba24Si18Ti18H1 | 52.949 | 4 | −199688.24785 |  | −0.050 | 0.6517 |
| Our DFT code | r2scan+rvv10 | 500 | Ba24Si18Ti18 | 53.831 | 4 | −199671.61428 |  | −0.012 | 0.6518 |
| Our DFT code | r2scan+rvv10 | 500 | Ba24Si18Ti18H1 | 52.949 | 4 | −199687.85541 |  | −0.047 | 0.2696 |
| Our DFT code | r2scan+rvv10 | 500 | Ba24Si18Ti18H1 | 52.949 | 4 | −199688.39939 |  | −0.029 | 0.2720 |
| Our DFT code | r2scan+rvv10 | 500 | Ba24Si18Ti18H1 | 52.949 | 4 | −199688.22046 |  | −0.058 | 0.6524 |
| Our DFT code | r2scan+rvv10 | 500 | Ba24Si18Ti18H1 | 52.949 | 4 | −199688.16498 |  | −0.068 | 0.2710 |
| Our DFT code | r2scan+rvv10 | 500 | Ba24Si18Ti18H1 | 52.949 | 6 | −199688.40349 |  | −0.044 | 0.2803 |
| Our DFT code | r2scan+rvv10 | 500 | Ba24Si18Ti18 | 53.831 | 6 | −199671.69223 |  | −0.028 | 0.2785 |
| Our DFT code | r2scan+rvv10 | 500 | Ba24Si18Ti18H1 | 52.949 | 6 | −199688.24009 |  | 0.004 | 0.6507 |
| Our DFT code | r2scan+rvv10 | 500 | Ba24Si18Ti18 | 53.831 | 6 | −199671.58880 |  | −0.006 | 0.6509 |
| Our DFT code | r2scan+rvv10 | 500 | Ba24Si18Ti18H1 | 52.949 | 6 | −199688.21961 |  | −0.011 | 0.6517 |
| Our DFT code | r2scan+rvv10 | 500 | Ba24Si18Ti18H1 | 52.949 | 6 | −199687.89357 |  | −0.035 | 0.2776 |
| Our DFT code | r2scan+rvv10 | 500 | Ba24Si18Ti18H1 | 52.949 | 14 | −199688.40459 |  | −0.046 | 0.2810 |
| Our DFT code | r2scan+rvv10 | 500 | Ba24Si18Ti18 | 53.831 | 14 | −199671.69909 |  | −0.032 | 0.2798 |
| Our DFT code | r2scan+rvv10 | 500 | Ba24Si18Ti18H1 | 52.949 | 14 | −199688.24939 |  | 0.002 | 0.6495 |
| Our DFT code | r2scan+rvv10 | 500 | Ba24Si18Ti18 | 53.831 | 14 | −199671.59703 |  | −0.010 | 0.6497 |
| Our DFT code | r2scan+rvv10 | 500 | Ba24Si18Ti18O1 | 52.949 | 4 | −200242.26740 |  | −0.083 | 0.4074 |
| Our DFT code | r2scan+rvv10 | 500 | Ba24Si18Ti18O1 | 52.949 | 4 | −200242.17819 |  | −0.077 | 0.6528 |
| Our DFT code | r2scan+rvv10 | 500 | Ba24Si18Ti18O1 | 52.949 | 4 | −200242.27632 |  | −0.012 | 0.2699 |
| Our DFT code | r2scan+rvv10 | 500 | Ba24Si18Ti18O1 | 52.949 | 4 | −200242.06497 |  | −0.082 | 0.6528 |
| Our DFT code | r2scan+rvv10 | 500 | Ba24Si18Ti18O1 | 52.949 | 4 | −200241.87937 |  | −0.021 | 0.2804 |
| Our DFT code | r2scan+rvv10 | 500 | Ba24Si18Ti18O1 | 52.949 | 4 | −200241.87117 |  | −0.024 | 0.2698 |
| Our DFT code | r2scan+rvv10 | 500 | Ba24Si18Ti18O1 | 52.949 | 6 | −200242.18952 |  | 0.018 | 0.6521 |
| Our DFT code | r2scan+rvv10 | 500 | Ba24Si18Ti18O1 | 52.949 | 6 | −200242.26771 |  | −0.017 | 0.2790 |
| Our DFT code | r2scan+rvv10 | 500 | Ba24Si18Ti18O1 | 52.949 | 6 | −200242.29024 |  | −0.107 | 0.3699 |
| Our DFT code | r2scan+rvv10 | 500 | Ba24Si18Ti18O1 | 52.949 | 14 | −200242.20497 |  | 0.015 | 0.6509 |
| Our DFT code | r2scan+rvv10 | 500 | Ba24Si18Ti18O1 | 52.949 | 14 | −200242.28880 |  | −0.109 | 0.3717 |
| Our DFT code | r2scan+rvv10 | 500 | Ba24Si18Ti18O1 | 52.949 | 14 | −200242.26923 |  | −0.020 | 0.2794 |
| Our DFT code | r2scan+rvv10 | 500 | Ba24Si18Ti18 | 53.831 | 6 | −199671.58891 |  | −0.007 | 0.6509 |
| Our DFT code | r2scan+rvv10 | 500 | H2 | 975.000 | 1 | −31.80139 | −10.7587 0.1264 | 0.000 | 0.0089 |
| Our DFT code | r2scan+rvv10 | 500 | O1H2 | 650.000 | 1 | −599.93122 | −7.5152 −0.2824 | −0.000 | 0.0027 |

Further known sources of error: the slab's atoms that were held still.
